# A search for the whole electrode reaction for S7: TiXeO3

Its self-consistent runs, the preliminary ones and those for corrections included. Energies and band edges depend on the cutoff and k-points, and different programs and functionals share no zero
| Program | Functional | Cutoff (eV) | Cell | Å³/atom | k-points | Energy (eV) | Pressure (GPa) | Largest force (eV/Å) |
| --- | --- | --- | --- | --- | --- | --- | --- | --- |
| VASP | r2scan+rvv10 (spin) | 500 | O8 | 12.975 | 12 | −45.84282 |  | 0.6843 |
| VASP | r2scan+rvv10 (spin) | 600 | O8 | 16.454 | 12 | −46.56325 | 0.070 | 0.0352 |
| VASP | r2scan+rvv10 (spin) | 600 | O8 | 16.393 | 9 | −46.56359 | 0.007 | 0.0042 |
| VASP | r2scan+rvv10 | 500 | O8 | 16.393 | 9 | −40.87265 |  | 0.2181 |
| VASP | r2scan+rvv10 (spin) | 500 | O8 | 16.393 | 9 | −46.54343 |  | 0.1065 |
| VASP | r2scan+rvv10 (spin) | 500 | O8 | 16.393 | 9 | −46.54144 |  | 0.0978 |
| VASP | r2scan+rvv10 (spin) | 500 | O16 | 16.393 | 9 | −93.06973 |  | 0.0946 |
| VASP | r2scan+rvv10 (spin) | 500 | O16 | 16.393 | 10 | −93.08538 |  | 0.0902 |
| VASP | r2scan+rvv10 (spin) | 600 | O8 | 16.393 | 26 | −46.56325 | −0.108 | 0.0045 |
| VASP | r2scan+rvv10 (spin) | 500 | O8 | 12.975 | 24 | −45.84319 |  | 0.6848 |
| VASP | r2scan+rvv10 (spin) | 500 | O8 | 12.975 | 24 | −46.15198 |  | 0.6853 |
| VASP | r2scan+rvv10 (spin) | 500 | O16 | 12.975 | 22 | −92.15458 |  | 0.7489 |
| VASP | r2scan+rvv10 (spin) | 500 | Xe4 | 72.610 | 8 | −93.58586 |  | 0.0000 |
| VASP | r2scan+rvv10 | 600 | Xe4 | 57.810 | 4 | −93.69033 | −0.002 | 0.0000 |
| VASP | r2scan+rvv10 | 600 | Xe4 | 57.743 | 8 | −93.69119 | −0.000 | 0.0000 |
| VASP | r2scan+rvv10 | 600 | Xe4 | 57.743 | 16 | −93.69341 | −0.006 | 0.0000 |
| VASP | r2scan+rvv10 (spin) | 500 | Ti4O8 | 10.222 | 16 | −146.40333 |  | 0.0331 |
| VASP | r2scan+rvv10 | 600 | Ti4O8 | 10.145 | 12 | −146.45188 | 0.024 | 0.0081 |
| VASP | r2scan+rvv10 | 600 | Ti4O8 | 10.145 | 39 | −146.45347 | 0.033 | 0.0082 |
| VASP | r2scan+rvv10 (spin) | 500 | Ti2O4 | 10.403 | 15 | −73.14892 |  | 0.0108 |
| VASP | r2scan+rvv10 | 600 | Ti2O4 | 10.331 | 12 | −73.17050 | 0.100 | 0.0048 |
| VASP | r2scan+rvv10 | 600 | Ti2O4 | 10.331 | 42 | −73.17343 | 0.074 | 0.0068 |
| VASP | r2scan+rvv10 (spin) | 500 | Li2O1 | 7.961 | 16 | −19.90133 |  | 0.0000 |
| VASP | r2scan+rvv10 | 600 | Li2O1 | 7.968 | 10 | −19.90801 | 0.002 | 0.0000 |
| VASP | r2scan+rvv10 | 600 | Li2O1 | 7.968 | 35 | −19.90823 | 0.003 | 0.0000 |
| VASP | r2scan+rvv10 (spin) | 500 | Ti3O1 | 13.349 | 24 | −56.70770 |  | 0.0435 |
| VASP | r2scan+rvv10 (spin) | 600 | Ti3O1 | 13.280 | 33 | −56.73053 | 0.050 | 0.0224 |
| VASP | r2scan+rvv10 | 500 | Ti3O1 | 13.280 | 85 | −56.72059 |  | 0.1696 |
| VASP | r2scan+rvv10 (spin) | 500 | Ti3O1 | 13.280 | 85 | −56.72059 |  | 0.1726 |
| VASP | r2scan+rvv10 (spin) | 500 | Ti3O1 | 13.280 | 85 | −56.72059 |  | 0.1727 |
| VASP | r2scan+rvv10 (spin) | 600 | Ti3O1 | 13.280 | 354 | −56.75782 | −0.104 | 0.1323 |
| VASP | r2scan+rvv10 (spin) | 600 | Ti3O1 | 13.280 | 354 | −56.75782 | −0.091 | 0.1317 |
| VASP | r2scan+rvv10 (spin) | 500 | Li16O8 | 7.962 | 12 | −159.20865 |  | 0.0279 |
| VASP | r2scan+rvv10 | 600 | Li16O8 | 7.965 | 8 | −159.26018 | −0.021 | 0.0316 |
| VASP | r2scan+rvv10 | 600 | Li16O8 | 7.965 | 27 | −159.26097 | −0.023 | 0.0314 |
| VASP | r2scan+rvv10 (spin) | 500 | Ti12O6 | 12.127 | 10 | −249.95368 |  | 0.3305 |
| VASP | r2scan+rvv10 | 600 | Ti12O6 | 11.984 | 12 | −250.18114 | 0.026 | 0.0116 |
| VASP | r2scan+rvv10 (spin) | 500 | Ti12O6 | 11.984 | 28 | −250.03801 |  | 0.0622 |
| VASP | r2scan+rvv10 | 500 | Ti12O6 | 11.984 | 28 | −250.03801 |  | 0.0620 |
| VASP | r2scan+rvv10 | 600 | Ti12O6 | 11.984 | 50 | −250.17151 | 0.034 | 0.0381 |
